# The insertion of one atom for S721: Mg5V4SeS12

Its self-consistent runs, the preliminary ones and those for corrections included. Energies and band edges depend on the cutoff and k-points, and different programs and functionals share no zero
| Program | Functional | Cutoff (eV) | Cell | Å³/atom | k-points | Energy (eV) | Pressure (GPa) | Largest force (eV/Å) |
| --- | --- | --- | --- | --- | --- | --- | --- | --- |
| VASP | r2scan+rvv10 (spin) | 600 | Mg6V4Se1S12 | 18.491 | 14 | −225.04830 | 0.800 | 1.7678 |
| VASP | r2scan+rvv10 (spin) | 600 | Mg6V4Se1S12 | 18.491 | 14 | −225.04830 | 0.800 | 1.7681 |
| VASP | r2scan+rvv10 (spin) | 600 | Mg6V4Se1S12 | 18.617 | 14 | −225.65863 | −0.011 | 0.0297 |
| VASP | r2scan+rvv10 (spin) | 600 | Mg6V4Se1S12 | 18.661 | 14 | −224.99975 | 0.588 | 1.4408 |
| VASP | r2scan+rvv10 (spin) | 600 | Mg6V4Se1S12 | 18.661 | 14 | −224.99975 | 0.590 | 1.4421 |
| VASP | r2scan+rvv10 (spin) | 600 | Mg6V4Se1S12 | 18.814 | 14 | −225.66198 | 0.032 | 0.0309 |
| VASP | r2scan+rvv10 (spin) | 600 | Mg6V4Se1S12 | 18.794 | 14 | −225.66226 | 0.041 | 0.0177 |
| VASP | r2scan+rvv10 (spin) | 600 | Mg6V4Se1S12 | 18.794 | 38 | −225.66442 | 0.172 | 0.0173 |
| VASP | r2scan+rvv10 (spin) | 600 | Mg5V4Se1S12 | 18.735 | 14 | −218.77094 | 0.001 | 0.0056 |
| VASP | r2scan+rvv10 (spin) | 600 | Mg5V4Se1S12 | 18.735 | 38 | −218.77063 | 0.102 | 0.0505 |
| VASP | r2scan+rvv10 (spin) | 600 | Mg5V4Se1S12 | 18.924 | 14 | −218.62706 | −0.227 | 0.8741 |
| VASP | r2scan+rvv10 (spin) | 600 | Mg5V4Se1S12 | 18.741 | 14 | −218.77049 | −0.009 | 0.0330 |
| VASP | r2scan+rvv10 (spin) | 600 | Mg5V4Se1S12 | 18.741 | 38 | −218.77050 | 0.091 | 0.0442 |
| VASP | r2scan+rvv10 (spin) | 600 | Mg6V4Se1S12 | 18.794 | 38 | −225.66441 | 0.178 | 0.0168 |
| VASP | r2scan+rvv10 (spin) | 500 | Mg1S1 | 17.665 | 10 | −15.25140 |  | 0.0000 |
| VASP | r2scan+rvv10 | 600 | Mg1S1 | 17.398 | 10 | −15.25398 | −0.009 | 0.0000 |
| VASP | r2scan+rvv10 | 600 | Mg1S1 | 17.398 | 29 | −15.26303 | −0.018 | 0.0000 |
| VASP | r2scan+rvv10 (spin) | 500 | V2S4 | 19.661 | 14 | −69.10432 |  | 0.0063 |
| VASP | r2scan+rvv10 (spin) | 600 | V2S4 | 17.655 | 14 | −69.24110 | 0.012 | 0.0009 |
| VASP | r2scan+rvv10 (spin) | 600 | V2S4 | 17.678 | 16 | −69.24514 | −0.003 | 0.0011 |
| VASP | r2scan+rvv10 | 500 | V2S4 | 17.678 | 28 | −68.90871 |  | 0.2030 |
| VASP | r2scan+rvv10 (spin) | 500 | V2S4 | 17.678 | 28 | −69.20582 |  | 0.0103 |
| VASP | r2scan+rvv10 (spin) | 500 | V2S4 | 17.678 | 28 | −69.20843 |  | 0.0130 |
| VASP | r2scan+rvv10 (spin) | 500 | V4S8 | 17.678 | 36 | −138.02289 |  | 0.1055 |
| VASP | r2scan+rvv10 (spin) | 500 | V4S8 | 17.678 | 36 | −138.02284 |  | 0.1070 |
| VASP | r2scan+rvv10 (spin) | 600 | V2S4 | 17.678 | 28 | −69.24786 | 0.198 | 0.0195 |
| VASP | r2scan+rvv10 (spin) | 500 | V2S4 | 19.661 | 28 | −69.11017 |  | 0.0024 |
| VASP | r2scan+rvv10 (spin) | 500 | V2S4 | 19.661 | 28 | −69.11165 |  | 0.0033 |
| VASP | r2scan+rvv10 (spin) | 500 | V4S8 | 19.661 | 36 | −137.79562 |  | 0.1190 |
| VASP | r2scan+rvv10 (spin) | 500 | V3S4 | 15.619 | 18 | −87.43169 |  | 0.1229 |
| VASP | r2scan+rvv10 (spin) | 600 | V3S4 | 15.398 | 28 | −87.49429 | 0.214 | 0.0212 |
| VASP | r2scan+rvv10 | 500 | V3S4 | 15.398 | 72 | −86.66699 |  | 0.4261 |
| VASP | r2scan+rvv10 (spin) | 500 | V3S4 | 15.398 | 72 | −87.43701 |  | 0.0322 |
| VASP | r2scan+rvv10 (spin) | 500 | V3S4 | 15.398 | 72 | −87.43701 |  | 0.0338 |
| VASP | r2scan+rvv10 (spin) | 500 | V3S4 | 15.398 | 72 | −87.57552 |  | 1.1070 |
| VASP | r2scan+rvv10 (spin) | 500 | V6S8 | 15.398 | 76 | −174.94962 |  | 1.0559 |
| VASP | r2scan+rvv10 (spin) | 500 | V3S4 | 15.398 | 86 | −87.43517 |  | 0.0458 |
| VASP | r2scan+rvv10 (spin) | 500 | V6S8 | 15.398 | 39 | −175.02249 |  | 0.9467 |
| VASP | r2scan+rvv10 (spin) | 500 | V3S4 | 15.398 | 69 | −87.43664 |  | 0.0250 |
| VASP | r2scan+rvv10 (spin) | 500 | V6S8 | 15.398 | 39 | −175.12802 |  | 0.9930 |
| VASP | r2scan+rvv10 (spin) | 500 | V6S8 | 15.398 | 39 | −175.00931 |  | 0.9324 |
| VASP | r2scan+rvv10 (spin) | 500 | V3S4 | 15.398 | 72 | −87.43658 |  | 0.0267 |
| VASP | r2scan+rvv10 (spin) | 500 | V6S8 | 15.398 | 39 | −175.19978 |  | 1.0973 |
| VASP | r2scan+rvv10 (spin) | 600 | V6S8 | 16.237 | 17 | −175.80261 | −0.072 | 0.0395 |
| VASP | r2scan+rvv10 (spin) | 600 | V3S4 | 16.234 | 28 | −87.86030 | −0.009 | 0.0063 |
| VASP | r2scan+rvv10 (spin) | 600 | V6S8 | 16.237 | 64 | −175.79961 | 0.058 | 0.0530 |
| VASP | r2scan+rvv10 (spin) | 600 | V3S4 | 16.234 | 128 | −87.85829 | −0.006 | 0.0134 |
| VASP | r2scan+rvv10 (spin) | 500 | V3S4 | 16.237 | 72 | −87.49622 |  | 0.4004 |
| VASP | r2scan+rvv10 (spin) | 500 | V3S4 | 16.237 | 72 | −87.65027 |  | 0.2655 |
| VASP | r2scan+rvv10 (spin) | 500 | V6S8 | 16.237 | 61 | −175.90094 |  | 0.1601 |
| VASP | r2scan+rvv10 (spin) | 500 | V3S4 | 16.237 | 72 | −87.49634 |  | 0.4186 |
| VASP | r2scan+rvv10 (spin) | 500 | V6S8 | 16.237 | 39 | −175.70209 |  | 0.0534 |
| VASP | r2scan+rvv10 (spin) | 500 | V3S4 | 16.237 | 72 | −87.49721 |  | 0.4105 |
| VASP | r2scan+rvv10 (spin) | 500 | V6S8 | 16.237 | 61 | −175.67519 |  | 0.2670 |
| VASP | r2scan+rvv10 (spin) | 500 | V6S8 | 16.237 | 39 | −175.46252 |  | 0.2275 |
| VASP | r2scan+rvv10 (spin) | 500 | V3S4 | 16.237 | 69 | −87.49509 |  | 0.4041 |
| VASP | r2scan+rvv10 (spin) | 600 | V6S8 | 16.409 | 26 | −176.06629 | −0.015 | 0.0161 |
| VASP | r2scan+rvv10 (spin) | 600 | V6S8 | 16.409 | 61 | −176.06334 | 0.088 | 0.0103 |
| VASP | r2scan+rvv10 (spin) | 600 | V6S8 | 16.409 | 112 | −176.06371 | 0.086 | 0.0110 |
| VASP | r2scan+rvv10 (spin) | 500 | V8S12 | 16.235 | 8 | −244.95594 |  | 0.0484 |
| VASP | r2scan+rvv10 (spin) | 600 | V8S12 | 15.953 | 8 | −245.26231 | 0.018 | 0.0029 |
| VASP | r2scan+rvv10 (spin) | 600 | V8S12 | 15.953 | 21 | −245.27300 | 0.029 | 0.0083 |
| VASP | r2scan+rvv10 | 500 | V8S12 | 15.953 | 8 | −242.87875 |  | 0.4115 |
| VASP | r2scan+rvv10 (spin) | 500 | V8S12 | 15.953 | 8 | −245.10503 |  | 0.0026 |
| VASP | r2scan+rvv10 (spin) | 500 | V8S12 | 15.953 | 8 | −245.10504 |  | 0.0032 |
| VASP | r2scan+rvv10 (spin) | 500 | V8S12 | 15.953 | 8 | −245.01791 |  | 0.0921 |
| VASP | r2scan+rvv10 (spin) | 500 | V16S24 | 15.953 | 10 | −490.12786 |  | 0.1273 |
| VASP | r2scan+rvv10 (spin) | 500 | V8S12 | 15.953 | 8 | −245.09357 |  | 0.1016 |
| VASP | r2scan+rvv10 (spin) | 600 | V8S12 | 15.953 | 12 | −245.27118 | 0.024 | 0.0083 |
